# A search for the first reaction for F1-1: Mg5Sn4O2F14

Its self-consistent runs, the preliminary ones and those for corrections included. Energies and band edges depend on the cutoff and k-points, and different programs and functionals share no zero
| Program | Functional | Cutoff (eV) | Cell | Å³/atom | k-points | Energy (eV) | Pressure (GPa) | Largest force (eV/Å) |
| --- | --- | --- | --- | --- | --- | --- | --- | --- |
| VASP | r2scan+rvv10 (spin) | 500 | Mg2F4 | 10.788 | 20 | −42.61829 |  | 0.0567 |
| VASP | r2scan+rvv10 | 600 | Mg2F4 | 10.663 | 16 | −42.62235 | −0.072 | 0.0026 |
| VASP | r2scan+rvv10 | 600 | Mg2F4 | 10.663 | 63 | −42.62247 | −0.071 | 0.0030 |
| VASP | r2scan+rvv10 (spin) | 500 | Sn8F16 | 18.086 | 6 | −297.78426 |  | 0.1090 |
| VASP | r2scan+rvv10 | 600 | Sn8F16 | 16.643 | 6 | −297.94441 | 0.045 | 0.0163 |
| VASP | r2scan+rvv10 | 600 | Sn8F16 | 16.643 | 20 | −297.94744 | 0.075 | 0.0169 |
| VASP | r2scan+rvv10 (spin) | 500 | Sn2O4 | 12.091 | 15 | −83.33456 |  | 0.0493 |
| VASP | r2scan+rvv10 | 600 | Sn2O4 | 12.034 | 12 | −83.33603 | −0.226 | 0.0032 |
| VASP | r2scan+rvv10 | 600 | Sn2O4 | 12.034 | 42 | −83.34061 | −0.148 | 0.0051 |
| VASP | r2scan+rvv10 (spin) | 500 | Sr4Ti3O10 | 12.629 | 6 | −239.85817 |  | 0.1209 |
| VASP | r2scan+rvv10 | 600 | Sr4Ti3O10 | 12.515 | 6 | −239.90950 | 0.062 | 0.0110 |
| VASP | r2scan+rvv10 | 600 | Sr4Ti3O10 | 12.515 | 21 | −239.91452 | 0.030 | 0.0131 |
| VASP | r2scan+rvv10 (spin) | 500 | Sr3Ti6O15 | 12.207 | 9 | −317.57093 |  | 0.1119 |
| VASP | r2scan+rvv10 | 600 | Sr3Ti6O15 | 12.085 | 6 | −317.65972 | 0.056 | 0.0210 |
| VASP | r2scan+rvv10 | 600 | Sr3Ti6O15 | 12.085 | 29 | −317.66155 | 0.043 | 0.0216 |
| VASP | r2scan+rvv10 (spin) | 500 | Sr2Ti2O6 | 11.924 | 12 | −138.81966 |  | 0.0113 |
| VASP | r2scan+rvv10 | 600 | Sr2Ti2O6 | 11.824 | 6 | −138.82497 | 0.016 | 0.0024 |
| VASP | r2scan+rvv10 | 600 | Sr2Ti2O6 | 11.824 | 27 | −138.84486 | −0.047 | 0.0079 |
| VASP | r2scan+rvv10 (spin) | 500 | Sr1Ti1O3 | 11.953 | 10 | −69.40312 |  | 0.0000 |
| VASP | r2scan+rvv10 | 600 | Sr1Ti1O3 | 11.838 | 8 | −69.41025 | 0.042 | 0.0000 |
| VASP | r2scan+rvv10 | 600 | Sr1Ti1O3 | 11.838 | 28 | −69.42068 | −0.004 | 0.0000 |
| VASP | r2scan+rvv10 (spin) | 500 | Sr4Ti4O12 | 11.917 | 10 | −277.63414 |  | 0.0083 |
| VASP | r2scan+rvv10 | 600 | Sr4Ti4O12 | 11.824 | 8 | −277.65443 | 0.029 | 0.0086 |
| VASP | r2scan+rvv10 | 600 | Sr4Ti4O12 | 11.824 | 26 | −277.68854 | 0.001 | 0.0086 |
| VASP | r2scan+rvv10 (spin) | 500 | Sr1F2 | 16.284 | 10 | −38.01568 |  | 0.0000 |
| VASP | r2scan+rvv10 | 600 | Sr1F2 | 15.960 | 8 | −38.01176 | 0.040 | 0.0000 |
| VASP | r2scan+rvv10 | 600 | Sr1F2 | 15.960 | 22 | −38.01251 | 0.042 | 0.0000 |
| VASP | r2scan+rvv10 (spin) | 500 | Ti4O8 | 10.222 | 16 | −146.40333 |  | 0.0331 |
| VASP | r2scan+rvv10 | 600 | Ti4O8 | 10.145 | 12 | −146.45188 | 0.024 | 0.0082 |
| VASP | r2scan+rvv10 | 600 | Ti4O8 | 10.145 | 39 | −146.45347 | 0.033 | 0.0082 |
| VASP | r2scan+rvv10 (spin) | 500 | F12Sr2Sn4 | 17.791 | 10 | −225.20738 |  | 0.0457 |
| VASP | r2scan+rvv10 | 600 | F12Sr2Sn4 | 17.020 | 10 | −225.23913 | 0.061 | 0.0178 |
| VASP | r2scan+rvv10 | 600 | F12Sr2Sn4 | 17.020 | 38 | −225.23972 | 0.067 | 0.0175 |
| VASP | r2scan+rvv10 (spin) | 500 | Mg2F4 | 10.794 | 15 | −42.63151 |  | 0.0286 |
| VASP | r2scan+rvv10 | 600 | Mg2F4 | 10.663 | 12 | −42.62252 | −0.068 | 0.0003 |
| VASP | r2scan+rvv10 | 600 | Mg2F4 | 10.663 | 42 | −42.62253 | −0.066 | 0.0005 |
| VASP | r2scan+rvv10 (spin) | 500 | Ti1Sn9O20 | 11.936 | 8 | −411.28049 |  | 0.0929 |
| VASP | r2scan+rvv10 | 600 | Ti1Sn9O20 | 11.854 | 6 | −411.31172 | 0.064 | 0.0071 |
| VASP | r2scan+rvv10 | 600 | Ti1Sn9O20 | 11.854 | 21 | −411.31746 | 0.053 | 0.0080 |
